# Phonons of Sr2AgI7 in DFT: SrMnAg2I8

Calculated with VASP (r²SCAN+rVV10) and phonopy.

## The displacements

| Run | Atom | Displacement (Å) | Energy above the undisplaced cell (meV) | Restoring force over displacement (eV/Å²) | Electronic steps |
| --- | --- | --- | --- | --- | --- |
| 1 | Sr 1 | −0.0134 −0.0148 −0.0001 | 0.49 | 3.961 | 12 |
| 2 | Sr 1 | 0.0016 0.0000 −0.0199 | 0.65 | 2.948 | 12 |
| 3 | Sr 7 | −0.0134 −0.0148 −0.0001 | 0.69 | 3.006 | 12 |
| 4 | Sr 7 | 0.0016 0.0000 −0.0199 | 0.57 | 3.302 | 12 |
| 5 | Ag 13 | −0.0134 −0.0148 −0.0001 | 0.75 | 2.939 | 12 |
| 6 | Ag 13 | 0.0016 0.0000 −0.0199 | 0.85 | 2.648 | 12 |
| 7 | I 19 | −0.0134 −0.0148 −0.0001 | 0.74 | 2.993 | 12 |
| 8 | I 19 | 0.0016 0.0000 −0.0199 | 0.61 | 2.989 | 11 |
| 9 | I 25 | −0.0134 −0.0148 −0.0001 | 0.56 | 2.849 | 12 |
| 10 | I 25 | 0.0016 0.0000 −0.0199 | 1.23 | 4.996 | 12 |
| 11 | I 31 | −0.0134 −0.0148 −0.0001 | 0.37 | 2.581 | 12 |
| 12 | I 31 | 0.0016 0.0000 −0.0199 | 0.75 | 2.848 | 13 |
| 13 | I 37 | −0.0134 −0.0148 −0.0001 | 0.46 | 2.988 | 12 |
| 14 | I 37 | 0.0016 0.0000 −0.0199 | 0.04 | 3.374 | 14 |
| 15 | I 43 | −0.0134 −0.0148 −0.0001 | 0.53 | 3.200 | 12 |
| 16 | I 43 | 0.0016 0.0000 −0.0199 | 0.69 | 1.798 | 12 |
| 17 | I 49 | −0.0134 −0.0148 −0.0001 | 0.71 | 2.630 | 12 |
| 18 | I 49 | 0.0016 0.0000 −0.0199 | 0.67 | 3.325 | 12 |
| 19 | I 55 | −0.0134 −0.0148 −0.0001 | 0.71 | 3.330 | 12 |
| 20 | I 55 | 0.0016 0.0000 −0.0199 | 0.61 | 3.651 | 13 |
| 21 | Sr 1 | 0.0134 0.0148 0.0001 | 1.09 | 3.926 | 12 |
| 22 | Sr 1 | −0.0016 0.0000 0.0199 | 0.54 | 3.006 | 12 |
| 23 | Sr 7 | 0.0134 0.0148 0.0001 | 0.52 | 3.027 | 12 |
| 24 | Sr 7 | −0.0016 0.0000 0.0199 | 0.76 | 3.322 | 12 |
| 25 | Ag 13 | 0.0134 0.0148 0.0001 | 0.44 | 2.912 | 12 |
| 26 | Ag 13 | −0.0016 0.0000 0.0199 | 0.21 | 2.712 | 12 |
| 27 | I 19 | 0.0134 0.0148 0.0001 | 0.47 | 3.021 | 12 |
| 28 | I 19 | −0.0016 0.0000 0.0199 | 0.59 | 2.967 | 12 |
| 29 | I 25 | 0.0134 0.0148 0.0001 | 0.56 | 2.785 | 14 |
| 30 | I 25 | −0.0016 0.0000 0.0199 | 0.73 | 4.849 | 13 |
| 31 | I 31 | 0.0134 0.0148 0.0001 | 0.66 | 2.575 | 12 |
| 32 | I 31 | −0.0016 0.0000 0.0199 | 0.38 | 2.804 | 12 |
| 33 | I 37 | 0.0134 0.0148 0.0001 | 0.73 | 2.980 | 12 |
| 34 | I 37 | −0.0016 0.0000 0.0199 | 1.30 | 3.340 | 13 |
| 35 | I 43 | 0.0134 0.0148 0.0001 | 0.72 | 3.060 | 12 |
| 36 | I 43 | −0.0016 0.0000 0.0199 | 0.03 | 1.836 | 13 |
| 37 | I 49 | 0.0134 0.0148 0.0001 | 0.37 | 2.712 | 12 |
| 38 | I 49 | −0.0016 0.0000 0.0199 | 0.65 | 3.233 | 12 |
| 39 | I 55 | 0.0134 0.0148 0.0001 | 0.62 | 3.281 | 13 |
| 40 | I 55 | −0.0016 0.0000 0.0199 | 0.84 | 3.602 | 12 |

## The run that the report quotes

```
DAV:   6    -0.144251362521E+04    0.68131E-03   -0.15116E-02   928   0.449E-01    0.760E-01
DAV:   7    -0.144251229322E+04    0.13320E-02   -0.35255E-03   888   0.149E-01    0.413E-01
DAV:   8    -0.144251180959E+04    0.48362E-03   -0.26715E-03   984   0.274E-01    0.973E-02
DAV:   9    -0.144251192037E+04   -0.11077E-03   -0.76461E-04   856   0.588E-02    0.922E-02
DAV:  10    -0.144251193723E+04   -0.16859E-04   -0.15907E-04  1008   0.329E-02    0.630E-02
DAV:  11    -0.144251195113E+04   -0.13900E-04   -0.46376E-05   816   0.190E-02    0.305E-02
DAV:  12    -0.144251195213E+04   -0.99879E-06   -0.87088E-06   632   0.163E-02
   1 F= -.14425120E+04 E0= -.14425120E+04  d E =-.143066E-24
```

```
  FREE ENERGIE OF THE ION-ELECTRON SYSTEM (eV)
  ---------------------------------------------------
  free  energy   TOTEN  =     -1442.51195213 eV

  energy  without entropy=    -1442.51195213  energy(sigma->0) =    -1442.51195213
 POSITION                                       TOTAL-FORCE (eV/Angst)
 -----------------------------------------------------------------------------------
     -1.76835     -3.51459     -7.25406        -0.021845     -0.000000      0.000776
     -1.76835     -8.20071     -7.25406        -0.021880     -0.000160      0.000558
     -1.76835    -12.88684     -7.25406        -0.021880      0.000160      0.000558
     -9.90066     -1.17153     -6.17838         0.021709     -0.000498      0.001062
     -9.90066     -5.85765     -6.17838         0.021709      0.000498      0.001062
     -9.90066    -10.54377     -6.17838         0.021908     -0.000000      0.000206
     -9.07564     -3.51459    -10.83923         0.001219     -0.000000     -0.005924
     -9.07564     -8.20071    -10.83923         0.004268     -0.000371     -0.004985
     -9.07564    -12.88684    -10.83923         0.004268      0.000371     -0.004985
     -2.59338     -1.17153     -2.59321        -0.005504     -0.000408      0.004454
     -2.59338     -5.85765     -2.59321        -0.005504      0.000408      0.004454
     -2.59338    -10.54377     -2.59321        -0.004640     -0.000000      0.004092
     -5.78647     -3.51459     -0.62629         0.022206      0.000000     -0.017883
     -5.78647     -8.20071     -0.62629         0.011850      0.000877      0.016896
     -5.78647    -12.88684     -0.62629         0.011850     -0.000877      0.016896
     -5.88255     -1.17153    -12.80615        -0.016290      0.025988     -0.031514
     -5.88255     -5.85765    -12.80615        -0.016290     -0.025988     -0.031514
     -5.88255    -10.54377    -12.80615        -0.012066      0.000000     -0.018084
    -11.24135     -3.51459     -8.12159         0.009876     -0.000000      0.000528
    -11.24135     -8.20071     -8.12159         0.009926      0.000173      0.000702
    -11.24135    -12.88684     -8.12159         0.009926     -0.000173      0.000702
     -0.42767     -1.17153     -5.31085        -0.009605      0.000005     -0.001195
     -0.42767     -5.85765     -5.31085        -0.009605     -0.000005     -0.001195
     -0.42767    -10.54377     -5.31085        -0.009551      0.000000     -0.001183
     -5.52267     -3.51459    -11.24256        -0.004880      0.000000      0.113210
     -5.52428     -8.20071    -11.22262        -0.000367      0.000278      0.013271
     -5.52428    -12.88684    -11.22262        -0.000367     -0.000278      0.013271
     -6.14473     -1.17153     -2.20982         0.002012      0.004558     -0.022097
     -6.14473     -5.85765     -2.20982         0.002012     -0.004558     -0.022097
     -6.14473    -10.54377     -2.20982         0.000176      0.000000     -0.012838
     -2.91969     -3.51459     -0.20292        -0.003414     -0.000000      0.006345
     -2.91969     -8.20071     -0.20292        -0.009315     -0.000095      0.008995
     -2.91969    -12.88684     -0.20292        -0.009315      0.000095      0.008995
     -8.74933     -1.17153    -13.22951         0.005944      0.001497     -0.009012
     -8.74933     -5.85765    -13.22951         0.005944     -0.001497     -0.009012
     -8.74933    -10.54377    -13.22951         0.009493     -0.000000     -0.008710
      0.05019     -3.51459     -1.89432        -0.010866      0.000000     -0.031934
      0.05019     -8.20071     -1.89432        -0.009899     -0.000068     -0.032463
      0.05019    -12.88684     -1.89432        -0.009899      0.000068     -0.032463
    -11.71920     -1.17153    -11.53812         0.010267     -0.000110      0.032200
    -11.71920     -5.85765    -11.53812         0.010267      0.000110      0.032200
    -11.71920    -10.54377    -11.53812         0.009964      0.000000      0.032446
     -7.72257     -3.51459     -5.32328        -0.007062     -0.000000      0.014501
     -7.72257     -8.20071     -5.32328        -0.007853     -0.000066      0.015295
     -7.72257    -12.88684     -5.32328        -0.007853      0.000066      0.015295
     -3.94644     -1.17153     -8.10916         0.005904     -0.002117     -0.017513
     -3.94644     -5.85765     -8.10916         0.005904      0.002117     -0.017513
     -3.94644    -10.54377     -8.10916         0.007693      0.000000     -0.015622
     -3.73555     -3.51459     -4.57562         0.013111     -0.000000      0.000854
     -3.73555     -8.20071     -4.57562         0.013413     -0.000274      0.000570
     -3.73555    -12.88684     -4.57562         0.013413      0.000274      0.000570
     -7.93346     -1.17153     -8.85682        -0.009328     -0.003897     -0.004669
     -7.93346     -5.85765     -8.85682        -0.009328      0.003897     -0.004669
     -7.93346    -10.54377     -8.85682        -0.012993      0.000000     -0.001156
    -10.24586     -3.51459     -3.49999         0.002302     -0.000000     -0.005336
    -10.24586     -8.20071     -3.49999         0.002710      0.000059     -0.005685
    -10.24586    -12.88684     -3.49999         0.002710     -0.000059     -0.005685
     -1.42315     -1.17153     -9.93244        -0.001946     -0.000030      0.005168
     -1.42315     -5.85765     -9.93244        -0.001946      0.000030      0.005168
     -1.42315    -10.54377     -9.93244        -0.002666      0.000000      0.005639
 -----------------------------------------------------------------------------------
    total drift:                               -0.000053     -0.000000     -0.000019
```

## Frequencies at the wave vectors that the supercell holds, in THz

(0.333, 0.000, 0.000): 0.66 0.77 0.80 0.89 0.95 1.09 1.16 1.20 1.21 1.26 1.28 1.35 1.36 1.41 1.46 1.55 1.58 1.61 1.62 1.67 1.73 1.78 1.87 1.91 1.97 2.02 2.03 2.12 2.17 2.22 2.26 2.27 2.38 2.41 2.48 2.53 2.57 2.58 2.62 2.71 2.77 2.83 2.97 3.00 3.22 3.31 3.32 3.42 3.43 3.44 3.54 3.66 3.83 3.90 3.95 3.97 4.14 4.21 4.55 4.58

Further known sources of error: the electrons' incomplete convergence.
